# A shear to the peak of the stress for F1-1: Mg5Zn8Sn5O4F28

Its self-consistent runs, the preliminary ones and those for corrections included. Energies and band edges depend on the cutoff and k-points, and different programs and functionals share no zero. A gap that is reported also takes in k-points off these meshes
| Program | Functional | Cutoff (eV) | Cell | Å³/atom | k-points | Energy (eV) | Band edges on its mesh (eV) | Pressure (GPa) | Largest force (eV/Å) |
| --- | --- | --- | --- | --- | --- | --- | --- | --- | --- |
| Our DFT code | r2scan+rvv10 | 500 | Mg5Zn8Sn5O4F28 | 12.740 | 12 | −91390.11860 | 5.9579 9.1394 | 0.000 | 0.0046 |
| Our DFT code | r2scan+rvv10 | 500 | Mg5Zn8Sn5O4F28 | 12.740 | 37 | −91390.11863 | 5.9555 9.1800 | 0.001 | 0.0046 |
| Our DFT code | r2scan+rvv10 | 500 | Mg5Zn8Sn5O4F28 | 12.740 | 16 | −91390.11325 | 5.9629 9.2059 | 0.030 | 0.0006 |
| Our DFT code | r2scan+rvv10 | 500 | Mg5Zn8Sn5O4F28 | 12.868 | 16 | −91390.09961 | 5.8213 9.0642 | −0.482 | 0.0020 |
| Our DFT code | r2scan+rvv10 | 500 | Mg5Zn8Sn5O4F28 | 12.868 | 16 | −91390.09069 | 5.8180 9.0608 | −0.584 | 0.0009 |
| Our DFT code | r2scan+rvv10 | 500 | Mg5Zn8Sn5O4F28 | 12.868 | 16 | −91390.09299 | 5.8236 9.0505 | −0.590 | 0.0009 |
| Our DFT code | r2scan+rvv10 | 500 | Mg5Zn8Sn5O4F28 | 12.740 | 16 | −91390.10545 | 5.9615 9.2011 | 0.052 | 0.0014 |
| Our DFT code | r2scan+rvv10 | 500 | Mg5Zn8Sn5O4F28 | 12.740 | 16 | −91390.10840 | 5.9657 9.1957 | 0.027 | 0.0011 |
| Our DFT code | r2scan+rvv10 | 500 | Mg5Zn8Sn5O4F28 | 12.746 | 16 | −91390.11345 | 5.9569 9.1993 | −0.001 | 0.0020 |
| Our DFT code | r2scan+rvv10 | 500 | Mg5Zn8Sn5O4F28 | 12.762 | 16 | −91390.03452 | 5.9586 9.1599 | −0.023 | 0.0008 |
| Our DFT code | r2scan+rvv10 | 500 | Mg5Zn8Sn5O4F28 | 12.756 | 16 | −91390.03462 | 5.9654 9.1657 | 0.001 | 0.0027 |
| Our DFT code | r2scan+rvv10 | 500 | Mg5Zn8Sn5O4F28 | 12.769 | 16 | −91389.78467 | 5.9633 9.1023 | −0.010 | 0.0005 |
| Our DFT code | r2scan+rvv10 | 500 | Mg5Zn8Sn5O4F28 | 12.766 | 16 | −91389.78435 | 5.9677 9.1035 | 0.010 | 0.0007 |
| Our DFT code | r2scan+rvv10 | 500 | Mg5Zn8Sn5O4F28 | 12.768 | 16 | −91389.78449 | 5.9651 9.1011 | −0.003 | 0.0024 |
| Our DFT code | r2scan+rvv10 | 500 | Mg5Zn8Sn5O4F28 | 12.780 | 16 | −91389.37965 | 5.9559 9.0224 | 0.058 | 0.0008 |
| Our DFT code | r2scan+rvv10 | 500 | Mg5Zn8Sn5O4F28 | 12.793 | 16 | −91389.37977 | 5.9428 9.0061 | 0.019 | 0.0017 |
| Our DFT code | r2scan+rvv10 | 500 | Mg5Zn8Sn5O4F28 | 12.797 | 16 | −91389.37997 | 5.9372 9.0007 | 0.001 | 0.0023 |
| Our DFT code | r2scan+rvv10 | 500 | Mg5Zn8Sn5O4F28 | 12.826 | 16 | −91388.83815 | 5.9161 8.9031 | 0.149 | 0.0017 |
| Our DFT code | r2scan+rvv10 | 500 | Mg5Zn8Sn5O4F28 | 12.867 | 16 | −91388.84257 | 5.8743 8.8587 | 0.019 | 0.0008 |
| Our DFT code | r2scan+rvv10 | 500 | Mg5Zn8Sn5O4F28 | 12.872 | 16 | −91388.84297 | 5.8689 8.8511 | −0.002 | 0.0010 |
| Our DFT code | r2scan+rvv10 | 500 | Mg5Zn8Sn5O4F28 | 12.947 | 16 | −91388.20403 | 5.7864 8.6900 | 0.002 | 0.0008 |
| Our DFT code | r2scan+rvv10 | 500 | Mg5Zn8Sn5O4F28 | 12.946 | 16 | −91388.19862 | 5.7845 8.6874 | 0.003 | 0.0011 |
| Our DFT code | r2scan+rvv10 | 500 | Mg5Zn8Sn5O4F28 | 13.020 | 16 | −91389.02162 | 5.5420 8.5972 | −0.810 | 0.0108 |
| Our DFT code | r2scan+rvv10 | 500 | Mg5Zn8Sn5O4F28 | 12.789 | 16 | −91389.16846 | 5.8526 8.8625 | 0.045 | 0.0076 |
| Our DFT code | r2scan+rvv10 | 500 | Mg5Zn8Sn5O4F28 | 12.799 | 16 | −91389.16438 | 5.8349 8.8463 | −0.013 | 0.0051 |
| Our DFT code | r2scan+rvv10 | 500 | Mg5Zn8Sn5O4F28 | 12.796 | 16 | −91389.16460 | 5.8383 8.8502 | 0.013 | 0.0093 |
| Our DFT code | r2scan+rvv10 | 500 | Mg5Zn8Sn5O4F28 | 12.797 | 16 | −91389.16459 | 5.8365 8.8483 | 0.000 | 0.0058 |
| Our DFT code | r2scan+rvv10 | 500 | Mg5Zn8Sn5O4F28 | 12.909 | 16 | −91388.53237 | 5.8311 8.7714 | 0.003 | 0.0012 |
| Our DFT code | r2scan+rvv10 | 500 | Mg5Zn8Sn5O4F28 | 12.983 | 16 | −91387.85401 | 5.7053 8.5876 | 0.030 | 0.0046 |
| Our DFT code | r2scan+rvv10 | 500 | Mg5Zn8Sn5O4F28 | 12.993 | 16 | −91387.85046 | 5.6896 8.5654 | 0.013 | 0.0091 |
| Our DFT code | r2scan+rvv10 | 500 | Mg5Zn8Sn5O4F28 | 12.928 | 16 | −91388.36783 | 5.8082 8.7298 | 0.003 | 0.0053 |
